# Thermal expansion and heat capacity: SrVPo3, polymorph S27

The nominal charges in SrVPo3 are Sr +2, V +4 and Po -2.

Thermal expansion and heat capacity of polymorph S27, from harmonic phonons in PET-MAD
| At 300 K | Value | Error bar | The bar covers |
| --- | --- | --- | --- |
| Volume expansion, first order (10⁻⁶/K) | 45.9 | ±2.8 | supercell, mesh and strain; the two theories; the overall force ratio to DFT |
| Volume expansion, quasi-harmonic over volume (10⁻⁶/K) | 45.7 | ±2.9 | the two theories; the fit's range; the overall force ratio to DFT |
| Grüneisen parameter, αBV/Cv | 1.03 | ±0.01 | supercell, mesh and strain; the two theories; the overall force ratio to DFT |
| Cp (J/(K mol of atoms)) | 24.77 | ±0.04 | supercell, mesh and strain; the expansion's bar |
| Vibrational entropy (J/(K mol of atoms)) | 49.56 | ±0.91 | supercell, mesh and strain; the overall force ratio to DFT |
| Static bulk modulus (GPa) | 27.0 | ±2.0 | supercell, mesh and strain; the overall force ratio to DFT |
| Bulk modulus, quasi-harmonic over volume (GPa) | 25.3 | ±2.0 | the fit's range; the overall force ratio to DFT |
| Cp (J/(g K)) | 0.162 | ±0.001 | supercell, mesh and strain; the expansion's bar |
| Debye temperature of the hot limit, from the mean square frequency (K) | 217 | not calculated | nothing |

Linear expansion of S27 at 300 K, to first order (10⁻⁶/K)
| Run | Along a | Along b | Along c | Least principal value | Middle | Greatest |
| --- | --- | --- | --- | --- | --- | --- |
| Main | 19.0 | 21.1 | 14.2 | −5.7 | 20.0 | 31.6 |
| Repeated with other settings | 18.7 | 21.4 | 12.9 | −2.2 | 19.5 | 28.6 |

Against temperature
| T (K) | Volume expansion, first order (10⁻⁶/K) | Volume expansion, quasi-harmonic over volume (10⁻⁶/K) | Cp, first order (J/(g K)) | Bulk modulus, quasi-harmonic over volume (GPa) |
| --- | --- | --- | --- | --- |
| 100 | 41.4 | 40.6 | 0.137 | 26.3 |
| 200 | 45.1 | 44.5 | 0.156 | 25.8 |
| 300 | 45.9 | 45.7 | 0.162 | 25.3 |
| 400 | 46.2 | 46.4 | 0.165 | 24.9 |
| 600 | 46.4 | 47.5 | 0.168 | 24.0 |
| 900 | 46.5 | 48.8 | 0.172 | 22.8 |

Sources of the error bar on the first-order volume expansion of S27, added in quadrature
| Source | Arithmetic | Change (10⁻⁶/K) |
| --- | --- | --- |
| supercell, mesh and strain | 45.94 − 45.90 | 0.04 |
| the two theories | 45.72 − 45.90 | −0.18 |
| the overall force ratio to DFT | 45.90 × (0.93²/0.92 − 1) | −2.75 |

Limits and warnings
No bar covers anharmonicity beyond the quasi-harmonic level or the functional's error. The test against DFT enters only as overall ratios of the forces in a fixed cell, and strains nothing, so the potential's error can be far over these bars, most of all in the bulk modulus.
The potential has no spins, so magnetic order, its heat capacity and its coupling to the lattice are left out.
In S27 50% of the rms force at 600 K isn't harmonic, so its values at that temperature and above are rough.
For V in S27 42% of the rms force isn't harmonic at 300 K, so that element's motion is rough from there.
No separate long-range electric term is added to the phonons, so the splitting of longitudinal from transverse optical modes is missing at Γ and rough near it.
Values above room temperature assume that the phase survives. The electrons' heat capacity is left out.

Potential
The potential here is PET-MAD (pet-mad-s v1.6.0), an open one that learned r²SCAN and covers these elements. It has no spin–orbit coupling, and no bar covers that. Po is given a mass of 208.98, and the heat and damage of radioactive decay are left out.

Wall time and hardware
The relaxation and the phonons at rest, under strain and at each volume, with their tests, in PET-MAD, for S27 (20 atoms in the cell): 362 s on 60 CPU cores, of which the potential used 32.
